# Phonons of BaSiO3 in DFT: Ba12Zr2Ti2Si3Ge3Pb2O36

Calculated with VASP (r²SCAN+rVV10) and phonopy.

## The displacements

| Run | Atom | Displacement (Å) | Energy above the undisplaced cell (meV) | Restoring force over displacement (eV/Å²) | Electronic steps |
| --- | --- | --- | --- | --- | --- |
| 1 | O 1 | 0.0074 0.0000 −0.0186 | 5.81 | 18.429 | 11 |
| 2 | O 1 | −0.0200 0.0000 −0.0000 | 4.77 | 12.970 | 11 |
| 3 | O 1 | 0.0100 0.0173 0.0000 | 3.26 | 5.708 | 11 |
| 4 | O 4 | 0.0074 0.0000 −0.0186 | 9.17 | 34.617 | 11 |
| 5 | O 4 | −0.0200 0.0000 −0.0000 | 4.56 | 11.875 | 11 |
| 6 | O 4 | 0.0100 0.0173 0.0000 | 3.26 | 5.402 | 11 |
| 7 | O 7 | 0.0074 0.0000 −0.0186 | 4.14 | 10.106 | 11 |
| 8 | O 7 | −0.0200 0.0000 −0.0000 | 6.39 | 21.292 | 11 |
| 9 | O 7 | 0.0100 0.0173 0.0000 | 6.15 | 19.620 | 11 |
| 10 | O 16 | 0.0074 0.0000 −0.0186 | 7.55 | 27.354 | 11 |
| 11 | O 16 | −0.0200 0.0000 −0.0000 | 3.29 | 5.819 | 11 |
| 12 | O 16 | 0.0100 0.0173 0.0000 | 4.74 | 13.091 | 11 |
| 13 | O 19 | 0.0100 0.0173 0.0000 | 6.28 | 20.824 | 11 |
| 14 | O 19 | 0.0074 0.0000 −0.0186 | 4.83 | 13.373 | 11 |
| 15 | Si 55 | 0.0074 0.0000 −0.0186 | 13.99 | 59.660 | 11 |
| 16 | Si 55 | −0.0200 0.0000 −0.0000 | 10.38 | 40.993 | 11 |
| 17 | Si 55 | 0.0100 0.0173 0.0000 | 9.10 | 34.732 | 11 |
| 18 | Si 58 | 0.0100 0.0173 0.0000 | 9.96 | 39.464 | 11 |
| 19 | Si 58 | 0.0074 0.0000 −0.0186 | 13.62 | 57.378 | 11 |
| 20 | Ba 73 | 0.0074 0.0000 −0.0186 | 3.43 | 6.379 | 11 |
| 21 | Ba 73 | −0.0200 0.0000 −0.0000 | 3.56 | 7.030 | 11 |
| 22 | Ba 73 | 0.0100 0.0173 0.0000 | 3.51 | 6.746 | 11 |
| 23 | Ba 76 | 0.0074 0.0000 −0.0186 | 3.68 | 7.653 | 11 |
| 24 | Ba 76 | −0.0200 0.0000 −0.0000 | 3.44 | 6.338 | 11 |
| 25 | Ba 76 | 0.0100 0.0173 0.0000 | 3.53 | 6.443 | 11 |
| 26 | O 1 | −0.0074 0.0000 0.0186 | 5.72 | 17.706 | 11 |
| 27 | O 1 | 0.0200 −0.0000 0.0000 | 4.73 | 12.976 | 11 |
| 28 | O 1 | −0.0100 −0.0173 −0.0000 | 3.33 | 5.716 | 11 |
| 29 | O 4 | −0.0074 0.0000 0.0186 | 9.69 | 38.237 | 11 |
| 30 | O 4 | 0.0200 −0.0000 0.0000 | 4.51 | 11.925 | 11 |
| 31 | O 4 | −0.0100 −0.0173 −0.0000 | 3.23 | 5.462 | 11 |
| 32 | O 7 | −0.0074 0.0000 0.0186 | 4.18 | 9.953 | 11 |
| 33 | O 7 | 0.0200 −0.0000 0.0000 | 6.16 | 19.923 | 11 |
| 34 | O 7 | −0.0100 −0.0173 −0.0000 | 6.29 | 20.988 | 11 |
| 35 | O 16 | −0.0074 0.0000 0.0186 | 7.33 | 25.541 | 11 |
| 36 | O 16 | 0.0200 −0.0000 0.0000 | 3.35 | 5.833 | 11 |
| 37 | O 16 | −0.0100 −0.0173 −0.0000 | 4.80 | 13.019 | 11 |
| 38 | O 19 | −0.0100 −0.0173 −0.0000 | 6.10 | 19.516 | 11 |
| 39 | Si 55 | −0.0074 0.0000 0.0186 | 13.57 | 56.643 | 11 |
| 40 | Si 55 | 0.0200 −0.0000 0.0000 | 9.87 | 38.719 | 11 |
| 41 | Si 55 | −0.0100 −0.0173 −0.0000 | 9.10 | 34.717 | 11 |
| 42 | Si 58 | −0.0100 −0.0173 −0.0000 | 10.59 | 41.748 | 11 |
| 43 | Ba 76 | −0.0074 0.0000 0.0186 | 3.71 | 7.727 | 11 |
| 44 | Ba 76 | 0.0200 −0.0000 0.0000 | 3.42 | 6.377 | 11 |
| 45 | Ba 76 | −0.0100 −0.0173 −0.0000 | 3.38 | 6.513 | 11 |
| 46 | O 19 | −0.0074 0.0000 0.0186 | 4.82 | 13.365 | 11 |
| 47 | Si 58 | −0.0074 0.0000 0.0186 | 13.62 | 57.374 | 11 |
| 48 | Ba 73 | −0.0074 0.0000 0.0186 | 3.43 | 6.382 | 11 |
| 49 | Ba 73 | 0.0200 −0.0000 0.0000 | 3.56 | 7.029 | 11 |
| 50 | Ba 73 | −0.0100 −0.0173 −0.0000 | 3.50 | 6.746 | 11 |

## The run that the report quotes

```
DAV:   5    -0.125514431982E+04   -0.60103E-02   -0.64403E-02  1136   0.589E-01    0.180E-01
DAV:   6    -0.125514472060E+04   -0.40077E-03   -0.48716E-03  1200   0.207E-01    0.130E-01
DAV:   7    -0.125514465884E+04    0.61759E-04   -0.30022E-03  1144   0.164E-01    0.691E-02
DAV:   8    -0.125514464440E+04    0.14433E-04   -0.55419E-04  1136   0.851E-02    0.204E-02
DAV:   9    -0.125514466381E+04   -0.19407E-04   -0.16198E-04  1176   0.352E-02    0.232E-02
DAV:  10    -0.125514465146E+04    0.12346E-04   -0.61617E-05   952   0.283E-02    0.514E-03
DAV:  11    -0.125514465224E+04   -0.77239E-06   -0.48216E-06   584   0.840E-03
   1 F= -.12551447E+04 E0= -.12551447E+04  d E =-.256086E-14
```

```
  FREE ENERGIE OF THE ION-ELECTRON SYSTEM (eV)
  ---------------------------------------------------
  free  energy   TOTEN  =     -1255.14465224 eV

  energy  without entropy=    -1255.14465224  energy(sigma->0) =    -1255.14465224
 POSITION                                       TOTAL-FORCE (eV/Angst)
 -----------------------------------------------------------------------------------
      3.28687     10.54612     -1.27317        -0.097584      0.075400     -0.361457
     -3.16402      6.81011     -1.27535         0.000890      0.001476     -0.000908
     -9.61491      3.07410     -1.27753         0.000609      0.001762     -0.000766
      3.24037     10.55027     -4.07767         0.252251     -0.132497     -0.566654
     -3.21052      6.81426     -4.07985         0.002380     -0.002973     -0.002201
      3.24037      3.07825     -4.07767         0.001766     -0.001902     -0.002402
     -4.08281      1.38050     -2.65012         0.031811     -0.024213     -0.069285
     -4.08281      8.85251     -2.65012        -0.002695     -0.002983     -0.002688
      2.36807      5.11650     -2.64794        -0.000568     -0.003774     -0.003447
     -1.06870      0.66190     -6.53211        -0.002848     -0.004013      0.012344
     -1.06870      8.13392     -6.53211         0.006651      0.000636      0.004981
     -7.51959      4.39791     -6.53429         0.002023     -0.000212      0.001642
     -1.11520      0.65775     -9.33660        -0.004003      0.003565      0.012740
     -1.11520      8.12977     -9.33660         0.004572      0.000359      0.002226
      5.33569      4.39376     -9.33443         0.002222      0.002090      0.000046
     -5.38182      3.17634     -1.23299         0.000802      0.004357     -0.004539
     -5.38182     10.64835     -1.23299         0.000861      0.003421     -0.005043
      1.06907      6.91235     -1.23081        -0.001747     -0.003136     -0.004674
      1.04766     10.30120     -2.62838         0.112919      0.036677     -0.070400
     -5.40323      6.56520     -2.63056        -0.001591      0.002293     -0.001737
      1.04766      2.82919     -2.62838        -0.001405      0.001278     -0.002139
     -5.42464      3.17634     -4.02812         0.001295      0.007416     -0.007407
      7.47713     10.64835     -4.02377        -0.005588      0.003742     -0.002966
      1.02625      6.91235     -4.02595         0.002605      0.006809     -0.004621
      4.46339      9.82753     -7.90470        -0.002917      0.003190      0.008759
     -1.98750      6.09152     -7.90688        -0.000819      0.002538      0.001068
      4.46339      2.35551     -7.90470         0.000929      0.005332      0.000197
     -6.72364      1.38050     -2.61099        -0.002649      0.008034     -0.001524
     -6.72364      8.85251     -2.61099        -0.001655     -0.002214     -0.006277
     -0.27275      5.11650     -2.60881        -0.000274     -0.005086     -0.002127
      3.16439      8.03168     -6.48757         0.000365      0.001135      0.008664
     -3.28650      4.29568     -6.48975        -0.000395     -0.010619      0.004333
     -9.73738      0.55967     -6.49192        -0.001307     -0.003791      0.002016
     -3.30791      0.90682     -7.88731        -0.002362     -0.001656      0.007010
     -3.30791      8.37883     -7.88731         0.001352     -0.003395      0.004469
      3.14298      4.64283     -7.88514         0.000777     -0.000622      0.001485
      3.12157      8.03168     -9.28270        -0.002759     -0.003971      0.008488
     -3.32932      4.29568     -9.28488         0.000916     -0.003280      0.003404
      3.12157      0.55967     -9.28270         0.004453     -0.000568      0.006448
     -1.14505     10.55027     -1.17909        -0.011208     -0.001927      0.003551
     -7.59594      6.81426     -1.18127        -0.000575     -0.003869     -0.003323
     -1.14505      3.07825     -1.17909         0.000810     -0.000039     -0.003515
     -1.19155     10.54612     -3.98358        -0.013762      0.001586     -0.013736
      5.25934      6.81011     -3.98141        -0.004043      0.006101     -0.004341
     -1.19155      3.07410     -3.98358        -0.006058     -0.003992     -0.005355
      1.82256      9.82753     -7.86557         0.000700      0.004501      0.006314
     -4.62832      6.09152     -7.86775         0.001924      0.001365      0.004252
      1.82256      2.35551     -7.86557         0.000628      0.005187      0.004978
     -5.50062      0.65775     -6.43802         0.003904     -0.000270      0.009266
     -5.50062      8.12977     -6.43802        -0.008810      0.005337      0.007431
      0.95027      4.39376     -6.43585        -0.003052      0.002905      0.003515
     -5.54712      0.66190     -9.24252        -0.000937     -0.001946      0.005105
      7.35466      8.13392     -9.23816         0.000729     -0.006128      0.007614
      0.90377      4.39791     -9.24034        -0.001299      0.001850      0.002793
      2.60948     10.92881     -2.68442        -0.316615      0.042201      1.159400
     -3.84882      7.19280     -2.66802         0.005164     -0.002278      0.004553
      2.60207      3.45679     -2.66584         0.005202     -0.002368      0.004574
     -5.40323      2.40638     -2.63056        -0.000658     -0.009100      0.004197
     -5.40323      9.87840     -2.63056         0.004300      0.007179      0.008759
      1.04766      6.14239     -2.62838        -0.000053      0.010063      0.008809
     -1.75350      0.27921     -7.92478         0.008595      0.003254     -0.016739
     -1.75350      7.75123     -7.92478         0.001485      0.003724     -0.002913
      4.69739      4.01522     -7.92260         0.003128      0.001025      0.000533
     -0.50675     10.92881     -2.59091         0.042631     -0.013127     -0.000151
     -6.95764      7.19280     -2.59309        -0.002335     -0.005202      0.006397
     -0.50675      3.45679     -2.59091        -0.002289     -0.000408      0.006415
      3.14298      8.80164     -7.88514         0.001813     -0.008366     -0.014155
     -3.30791      5.06563     -7.88731        -0.000427     -0.005017     -0.005361
      3.14298      1.32962     -7.88514        -0.001250     -0.010232     -0.006567
     -4.86232      0.27921     -7.84985        -0.003792      0.002469     -0.013992
     -4.86232      7.75123     -7.84985        -0.003935      0.004495     -0.013259
      1.58857      4.01522     -7.84767        -0.004280      0.000286     -0.007273
     -3.22544      9.34002     -0.00109         0.001883      0.000575     -0.002660
      3.22544      5.60401      0.00109        -0.000934      0.003095     -0.000387
     -3.22544      1.86800     -0.00109        -0.006624     -0.028407     -0.018969
      1.13531      9.25286     -0.01037         0.022843      0.020432     -0.034316
     -5.31558      5.51685     -0.01255         0.001024     -0.006074     -0.000108
    -11.76647      1.78084     -0.01473        -0.002337     -0.005848      0.000153
      0.96001      9.25286     -5.24638        -0.033900     -0.021749     -0.007962
     -5.49088      5.51685     -5.24856        -0.000345     -0.005872      0.000298
      0.96001      1.78084     -5.24638         0.005551     -0.002131     -0.001639
     -3.22026      1.95516     -5.26931         0.000929      0.045981     -0.022314
     -3.22026      9.42718     -5.26931         0.003379      0.006447      0.000694
      3.23063      5.69117     -5.26713        -0.000253     -0.000635     -0.000202
     -3.39556      1.95516    -10.50532         0.003715      0.001773     -0.004767
      9.50622      9.42718    -10.50096        -0.019147      0.015198     -0.007656
      3.05533      5.69117    -10.50314         0.000133      0.005233     -0.000625
     -7.58101      1.86800     -5.26002        -0.003136     -0.000367      0.003713
      5.32076      9.34002     -5.25567         0.031931     -0.018749     -0.018249
     -1.13013      5.60401     -5.25785         0.000374      0.001237      0.000158
 -----------------------------------------------------------------------------------
    total drift:                               -0.000053      0.000061     -0.000075
```

## Frequencies at the wave vectors that the supercell holds, in THz

(0.333, −0.333, 0.000): 1.71 1.79 1.97 2.10 2.30 2.32 2.48 2.53 2.71 2.75 2.96 3.03 3.18 3.37 3.48 3.57 3.85 4.03 4.06 4.09 4.50 4.52 4.55 4.62 4.73 4.82 5.05 5.05 5.10 5.30 5.66 5.77 5.81 5.84 5.96 6.28 7.93 7.97 8.07 8.13 8.18 8.36 9.40 9.75 9.86 9.92 10.10 10.38 10.51 10.85 10.86 10.91 13.18 13.20 13.22 13.28 13.36 13.40 13.84 13.87 14.05 14.14 15.77 16.11 16.18 16.27 16.90 16.95 20.57 20.76 21.04 21.05 26.70 26.70 26.96 27.03 27.22 27.41 28.84 28.90 28.94 29.10 29.15 29.40 30.85 31.12 31.17 31.44 31.58 31.72

Further known sources of error: the phonons' missing dipole–dipole term.
